# A shear to the peak of the stress for S1: Cs2SrRhCl7

Its self-consistent runs. A gap that is reported also takes in k-points off these meshes
| Program | Functional | Cutoff (eV) | Cell | Å³/atom | k-points | Energy (eV) | Band edges on its mesh (eV) | Pressure (GPa) | Largest force (eV/Å) |
| --- | --- | --- | --- | --- | --- | --- | --- | --- | --- |
| Our DFT code | r2scan+rvv10 | 500 | Cs4Sr2Rh2Cl14 | 29.487 | 14 | −57873.21707 | 3.4902 5.5189 | −0.063 | 0.0019 |
| Our DFT code | r2scan+rvv10 | 500 | Cs4Sr2Rh2Cl14 | 29.782 | 14 | −57873.20925 | 3.3907 5.4338 | −0.200 | 0.0018 |
| Our DFT code | r2scan+rvv10 | 500 | Cs4Sr2Rh2Cl14 | 29.782 | 14 | −57873.20436 | 3.3767 5.4215 | −0.259 | 0.0021 |
| Our DFT code | r2scan+rvv10 | 500 | Cs4Sr2Rh2Cl14 | 29.782 | 14 | −57873.20919 | 3.4105 5.4353 | −0.253 | 0.0014 |
| Our DFT code | r2scan+rvv10 | 500 | Cs4Sr2Rh2Cl14 | 29.487 | 14 | −57873.21567 | 3.4905 5.5196 | −0.064 | 0.0015 |
| Our DFT code | r2scan+rvv10 | 500 | Cs4Sr2Rh2Cl14 | 29.487 | 14 | −57873.21702 | 3.4905 5.5194 | −0.063 | 0.0004 |
| Our DFT code | r2scan+rvv10 | 500 | Cs4Sr2Rh2Cl14 | 29.364 | 14 | −57873.21801 | 3.5399 5.5585 | 0.009 | 0.0011 |
| Our DFT code | r2scan+rvv10 | 500 | Cs4Sr2Rh2Cl14 | 29.377 | 14 | −57873.21803 | 3.5341 5.5539 | 0.000 | 0.0016 |
| Our DFT code | r2scan+rvv10 | 500 | Cs4Sr2Rh2Cl14 | 29.048 | 14 | −57873.16157 | 3.6757 5.6582 | 0.238 | 0.0004 |
| Our DFT code | r2scan+rvv10 | 500 | Cs4Sr2Rh2Cl14 | 29.461 | 14 | −57873.17135 | 3.5210 5.5289 | −0.037 | 0.0011 |
| Our DFT code | r2scan+rvv10 | 500 | Cs4Sr2Rh2Cl14 | 29.408 | 14 | −57873.17165 | 3.5367 5.5440 | −0.008 | 0.0016 |
| Our DFT code | r2scan+rvv10 | 500 | Cs4Sr2Rh2Cl14 | 29.394 | 14 | −57873.17165 | 3.5414 5.5481 | 0.001 | 0.0017 |
| Our DFT code | r2scan+rvv10 | 500 | Cs4Sr2Rh2Cl14 | 29.415 | 14 | −57873.03301 | 3.5572 5.5442 | 0.041 | 0.0015 |
| Our DFT code | r2scan+rvv10 | 500 | Cs4Sr2Rh2Cl14 | 29.446 | 14 | −57873.03320 | 3.5517 5.5369 | 0.016 | 0.0015 |
| Our DFT code | r2scan+rvv10 | 500 | Cs4Sr2Rh2Cl14 | 29.478 | 14 | −57873.03334 | 3.5409 5.5269 | −0.002 | 0.0021 |
| Our DFT code | r2scan+rvv10 | 500 | Cs4Sr2Rh2Cl14 | 29.561 | 14 | −57872.83172 | 3.5444 5.5075 | 0.010 | 0.0018 |
| Our DFT code | r2scan+rvv10 | 500 | Cs4Sr2Rh2Cl14 | 29.583 | 14 | −57872.83176 | 3.5419 5.5034 | −0.001 | 0.0006 |
| Our DFT code | r2scan+rvv10 | 500 | Cs4Sr2Rh2Cl14 | 29.686 | 14 | −57872.58786 | 3.5458 5.4784 | −0.009 | 0.0003 |
| Our DFT code | r2scan+rvv10 | 500 | Cs4Sr2Rh2Cl14 | 29.676 | 14 | −57872.58830 | 3.5483 5.4808 | 0.001 | 0.0011 |
| Our DFT code | r2scan+rvv10 | 500 | Cs4Sr2Rh2Cl14 | 29.766 | 14 | −57872.31775 | 3.5501 5.4576 | 0.054 | 0.0021 |
| Our DFT code | r2scan+rvv10 | 500 | Cs4Sr2Rh2Cl14 | 29.871 | 14 | −57872.32081 | 3.5096 5.4274 | 0.014 | 0.0017 |
| Our DFT code | r2scan+rvv10 | 500 | Cs4Sr2Rh2Cl14 | 29.906 | 14 | −57872.32054 | 3.4974 5.4174 | 0.002 | 0.0020 |
| Our DFT code | r2scan+rvv10 | 500 | Cs4Sr2Rh2Cl14 | 30.136 | 14 | −57872.07819 | 3.4177 5.3628 | 0.070 | 0.0004 |
| Our DFT code | r2scan+rvv10 | 500 | Cs4Sr2Rh2Cl14 | 30.362 | 14 | −57872.08208 | 3.3559 5.3084 | −0.062 | 0.0007 |
| Our DFT code | r2scan+rvv10 | 500 | Cs4Sr2Rh2Cl14 | 30.222 | 14 | −57872.08133 | 3.3968 5.3440 | 0.005 | 0.0007 |
| Our DFT code | r2scan+rvv10 | 500 | Cs4Sr2Rh2Cl14 | 30.234 | 14 | −57872.08217 | 3.3911 5.3397 | 0.002 | 0.0006 |
| Our DFT code | r2scan+rvv10 | 500 | Cs4Sr2Rh2Cl14 | 29.791 | 14 | −57872.45600 | 3.5255 5.4495 | −0.018 | 0.0008 |
| Our DFT code | r2scan+rvv10 | 500 | Cs4Sr2Rh2Cl14 | 29.757 | 14 | −57872.45567 | 3.5368 5.4587 | −0.002 | 0.0020 |
| Our DFT code | r2scan+rvv10 | 500 | Cs4Sr2Rh2Cl14 | 30.071 | 14 | −57872.20251 | 3.4289 5.3771 | 0.070 | 0.0003 |
| Our DFT code | r2scan+rvv10 | 500 | Cs4Sr2Rh2Cl14 | 30.284 | 14 | −57872.20357 | 3.3661 5.3222 | −0.054 | 0.0022 |
| Our DFT code | r2scan+rvv10 | 500 | Cs4Sr2Rh2Cl14 | 30.181 | 14 | −57872.20302 | 3.3954 5.3483 | −0.001 | 0.0020 |
| Our DFT code | r2scan+rvv10 | 500 | Cs4Sr2Rh2Cl14 | 29.717 | 14 | −57872.52268 | 3.5425 5.4701 | −0.009 | 0.0022 |
